# A search for the first reaction for S9: TaTlRuO5

Its self-consistent runs, the preliminary ones and those for corrections included. Energies and band edges depend on the cutoff and k-points, and different programs and functionals share no zero
| Program | Functional | Cutoff (eV) | Cell | Å³/atom | k-points | Energy (eV) | Pressure (GPa) | Largest force (eV/Å) |
| --- | --- | --- | --- | --- | --- | --- | --- | --- |
| VASP | r2scan+rvv10 (spin) | 500 | Ru2O4 | 10.396 | 15 | −80.16348 |  | 0.1386 |
| VASP | r2scan+rvv10 | 600 | Ru2O4 | 10.327 | 24 | −80.19025 | −0.016 | 0.0177 |
| VASP | r2scan+rvv10 (spin) | 500 | Ru2O4 | 10.327 | 33 | −80.16431 |  | 0.0301 |
| VASP | r2scan+rvv10 | 500 | Ru2O4 | 10.327 | 33 | −80.16432 |  | 0.0307 |
| VASP | r2scan+rvv10 (spin) | 500 | Ru2O4 | 10.327 | 33 | −80.23112 |  | 0.1119 |
| VASP | r2scan+rvv10 (spin) | 500 | Ru4O8 | 10.327 | 18 | −160.34612 |  | 0.3555 |
| VASP | r2scan+rvv10 (spin) | 500 | Ru4O8 | 10.327 | 32 | −160.32042 |  | 0.1981 |
| VASP | r2scan+rvv10 (spin) | 500 | Ru4O8 | 10.327 | 17 | −160.34830 |  | 0.3839 |
| VASP | r2scan+rvv10 (spin) | 600 | Ru4O8 | 10.333 | 13 | −160.41012 | 0.019 | 0.0025 |
| VASP | r2scan+rvv10 (spin) | 600 | Ru4O8 | 10.324 | 13 | −160.40806 | −0.023 | 0.0008 |
| VASP | r2scan+rvv10 (spin) | 600 | Ru2O4 | 10.422 | 24 | −80.24957 | 0.023 | 0.0257 |
| VASP | r2scan+rvv10 (spin) | 600 | Ru2O4 | 10.422 | 84 | −80.25477 | −0.007 | 0.0274 |
| VASP | r2scan+rvv10 (spin) | 500 | Ta8Tl8O24 | 15.088 | 6 | −1065.60578 |  | 0.1362 |
| VASP | r2scan+rvv10 | 600 | Ta8Tl8O24 | 14.961 | 4 | −1065.70074 | 0.033 | 0.0146 |
| VASP | r2scan+rvv10 | 600 | Ta8Tl8O24 | 14.961 | 14 | −1065.68784 | 0.064 | 0.0097 |
| VASP | r2scan+rvv10 (spin) | 500 | Ta12Tl12O40 | 13.971 | 3 | −1625.20815 |  | 0.2595 |
| VASP | r2scan+rvv10 | 600 | Ta12Tl12O40 | 13.878 | 3 | −1625.31149 | −0.029 | 0.0375 |
| VASP | r2scan+rvv10 | 600 | Ta12Tl12O40 | 13.878 | 13 | −1625.32168 | −0.019 | 0.0395 |
| VASP | r2scan+rvv10 | 600 | Ta12Tl12O40 | 13.878 | 6 | −1625.32204 | −0.018 | 0.0394 |
| VASP | r2scan+rvv10 (spin) | 500 | Ta2Tl2O8 | 12.789 | 14 | −279.23020 |  | 0.0762 |
| VASP | r2scan+rvv10 | 600 | Ta2Tl2O8 | 12.733 | 11 | −279.23288 | −0.004 | 0.0087 |
| VASP | r2scan+rvv10 | 600 | Ta2Tl2O8 | 12.733 | 48 | −279.23535 | 0.004 | 0.0097 |
| VASP | r2scan+rvv10 (spin) | 500 | Tl8Ru8O27 | 12.394 | 4 | −822.41063 |  | 1.2930 |
| VASP | r2scan+rvv10 (spin) | 600 | Tl8Ru8O27 | 12.330 | 6 | −822.92915 | 0.010 | 0.0063 |
| VASP | r2scan+rvv10 | 500 | Tl8Ru8O27 | 12.330 | 9 | −821.53078 |  | 0.7707 |
| VASP | r2scan+rvv10 (spin) | 500 | Tl8Ru8O27 | 12.330 | 9 | −822.85432 |  | 0.0673 |
| VASP | r2scan+rvv10 (spin) | 500 | Tl8Ru8O27 | 12.330 | 9 | −822.91932 |  | 0.3759 |
| VASP | r2scan+rvv10 (spin) | 500 | Tl8Ru8O27 | 12.330 | 12 | −822.96351 |  | 0.3546 |
| VASP | r2scan+rvv10 (spin) | 500 | Tl8Ru8O27 | 12.330 | 9 | −822.55844 |  | 0.3835 |
| VASP | r2scan+rvv10 (spin) | 500 | Tl8Ru8O27 | 12.330 | 9 | −822.42157 |  | 0.3758 |
| VASP | r2scan+rvv10 (spin) | 500 | Tl8Ru8O27 | 12.330 | 12 | −823.03278 |  | 0.5198 |
| VASP | r2scan+rvv10 (spin) | 600 | Tl8Ru8O27 | 12.377 | 8 | −823.27412 | −0.039 | 0.0187 |
| VASP | r2scan+rvv10 (spin) | 600 | Tl8Ru8O27 | 12.377 | 26 | −823.23458 | −0.017 | 0.0520 |
| VASP | r2scan+rvv10 (spin) | 500 | Tl4Ta20O52 | 13.655 | 4 | −1750.86357 |  | 0.2821 |
| VASP | r2scan+rvv10 | 600 | Tl4Ta20O52 | 13.494 | 3 | −1751.04080 | 0.006 | 0.0182 |
| VASP | r2scan+rvv10 | 600 | Tl4Ta20O52 | 13.494 | 12 | −1751.05434 | −0.009 | 0.0147 |
